# Self-consistent phonons for PoO2: PoPtO3

Its self-consistent runs, the preliminary ones and those for corrections included. Energies and band edges depend on the cutoff and k-points, and different programs and functionals share no zero. A gap that is reported also takes in k-points off these meshes. More runs aren't shown, and the results use them
| Program | Functional | Cutoff (eV) | Cell | Å³/atom | k-points | Energy (eV) | Band edges on its mesh (eV) | Pressure (GPa) | Largest force (eV/Å) |
| --- | --- | --- | --- | --- | --- | --- | --- | --- | --- |
| Our DFT code | r2scan+rvv10 | 500 | Po8O16 | 14.794 | 12 | −144293.17088 | 10.7128 13.5301 | −0.409 | 0.0622 |
| Our DFT code | r2scan+rvv10 | 500 | Po16O32 | 14.854 | 4 | −288583.92392 | 11.0934 13.5403 | 1.424 | 2.3114 |
| Our DFT code | r2scan+rvv10 | 500 | Po16O32 | 14.854 | 4 | −288584.48288 | 10.8250 13.5242 | −0.159 | 2.2276 |
| Our DFT code | r2scan+rvv10 | 500 | Po16O32 | 14.854 | 4 | −288584.31292 | 10.8055 13.5979 | 0.705 | 2.2014 |
| Our DFT code | r2scan+rvv10 | 500 | Po16O32 | 14.854 | 4 | −288584.30567 | 10.9606 13.4690 | −0.933 | 1.8900 |
| Our DFT code | r2scan+rvv10 | 500 | Po16O32 | 14.854 | 4 | −288583.96263 | 10.9159 13.4142 | 0.218 | 2.7669 |
| Our DFT code | r2scan+rvv10 | 500 | Po16O32 | 14.854 | 4 | −288584.57817 | 10.8510 13.5517 | −0.477 | 1.7283 |
| Our DFT code | r2scan+rvv10 | 500 | Po16O32 | 14.854 | 4 | −288583.91122 | 10.8775 13.5538 | 0.055 | 1.9580 |
| Our DFT code | r2scan+rvv10 | 500 | Po16O32 | 14.854 | 4 | −288584.63478 | 10.7692 13.4459 | −0.589 | 1.7161 |
| Our DFT code | r2scan+rvv10 | 500 | Po16O32 | 14.854 | 4 | −288584.59645 | 10.7949 13.5127 | −1.152 | 1.6942 |
| Our DFT code | r2scan+rvv10 | 500 | Po16O32 | 14.854 | 4 | −288584.80658 | 10.8011 13.5421 | −0.774 | 1.6476 |
| Our DFT code | r2scan+rvv10 | 500 | Po16O32 | 14.854 | 4 | −288584.48266 | 10.8840 13.6438 | 0.521 | 1.8081 |
| Our DFT code | r2scan+rvv10 | 500 | Po16O32 | 14.854 | 4 | −288583.79254 | 10.8891 13.4555 | −0.163 | 2.4205 |
| Our DFT code | r2scan+rvv10 | 500 | Po16O32 | 14.854 | 4 | −288584.14508 | 10.8674 13.5244 | 0.438 | 2.7287 |
| Our DFT code | r2scan+rvv10 | 500 | Po16O32 | 14.854 | 4 | −288584.13705 | 10.7626 13.5438 | 0.490 | 2.6460 |
